# Phonons of SrPt in DFT: SrNb5Pt3

Calculated with VASP (r²SCAN+rVV10) and phonopy.

## The displacements

| Run | Atom | Displacement (Å) | Energy above the undisplaced cell (meV) | Restoring force over displacement (eV/Å²) | Electronic steps |
| --- | --- | --- | --- | --- | --- |
| 1 | Sr 1 | −0.0087 −0.0151 0.0097 | 0.93 | 4.664 | 11 |
| 2 | Pt 25 | −0.0087 −0.0151 0.0097 | 1.12 | 5.637 | 12 |
| 3 | Sr 1 | 0.0087 0.0151 −0.0097 | 0.92 | 4.658 | 14 |
| 4 | Pt 25 | 0.0087 0.0151 −0.0097 | 1.12 | 5.642 | 13 |

## The run that the report quotes

```
DAV:   6    -0.173590033861E+04   -0.77228E-03   -0.44136E-03 13288   0.122E-01    0.794E-01
DAV:   7    -0.173590033917E+04   -0.55956E-06   -0.38905E-04 13224   0.410E-02    0.566E-01
DAV:   8    -0.173590042051E+04   -0.81347E-04   -0.99145E-05 13336   0.221E-02    0.187E-01
DAV:   9    -0.173590045410E+04   -0.33589E-04   -0.11243E-05 11312   0.112E-02    0.101E-01
DAV:  10    -0.173590046207E+04   -0.79637E-05   -0.18284E-06  6872   0.405E-03    0.476E-02
DAV:  11    -0.173590046632E+04   -0.42538E-05   -0.13943E-06  6448   0.272E-03    0.247E-02
DAV:  12    -0.173590046753E+04   -0.12103E-05   -0.52896E-07  6168   0.187E-03
   1 F= -.17359005E+04 E0= -.17358435E+04  d E =-.113878E+00
```

```
  FREE ENERGIE OF THE ION-ELECTRON SYSTEM (eV)
  ---------------------------------------------------
  free  energy   TOTEN  =     -1735.90046753 eV

  energy  without entropy=    -1735.78658906  energy(sigma->0) =    -1735.84352830
 POSITION                                       TOTAL-FORCE (eV/Angst)
 -----------------------------------------------------------------------------------
     -7.23952      1.39325     -1.34607        -0.007158     -0.006546     -0.001908
     -7.23952     -6.96623      4.03822         0.000474      0.000266      0.000545
    -16.89220      1.39325      4.03822         0.000312      0.000917     -0.000724
    -12.06586      1.39325      4.03822         0.000379      0.000156     -0.000221
    -14.47903     -2.78649      4.03822        -0.000125      0.000455      0.000340
     -9.65269     -2.78649      4.03822         0.000220      0.000214      0.000238
     -4.82634     -2.78649      4.03822         0.000540      0.000349     -0.000523
     -9.65269     -2.78649     -1.34607        -0.001786     -0.026827      0.006394
     -7.23952      1.39325      4.03822        -0.000063     -0.000189     -0.000468
    -12.06586      1.39325     -1.34607        -0.009154      0.000707      0.001961
     -9.65269      5.57298      4.03822        -0.000014     -0.000249      0.000172
     -4.82634      5.57298      4.03822        -0.000008      0.001258      0.001434
    -14.47903     -5.57298      1.34607        -0.001852     -0.025045      0.005763
     -9.65269     -5.57298      1.34607         0.000496      0.000292     -0.000536
     -9.65269      2.78649      6.73037         0.000295      0.000264      0.000235
    -14.47903      2.78649      1.34607        -0.000221      0.000491      0.000360
     -7.23952     -1.39325      6.73037         0.000425      0.000096     -0.000250
    -12.06586     -1.39325      1.34607         0.000307      0.000903     -0.000737
     -7.23952     -1.39325      1.34607         0.000509      0.000250      0.000595
     -2.41317     -1.39325      1.34607        -0.007544     -0.006870     -0.002204
     -9.65269      2.78649      1.34607         0.000008      0.001262      0.001441
     -4.82634      2.78649      1.34607         0.000042     -0.000225      0.000149
    -12.06586      6.96623      1.34607        -0.008967      0.000639      0.001951
    -12.06586     -1.39325      6.73037        -0.000138     -0.000127     -0.000506
     -9.66142     -0.01513     -2.68241         0.038552      0.066831     -0.093109
     -4.82634      0.00000     -2.69215        -0.002116      0.000927     -0.000139
     -9.65269      0.00000      8.07644        -0.000685     -0.001193      0.000703
    -14.47903     -0.00000      2.69215        -0.000113     -0.000106     -0.000264
     -2.41317      4.17974      2.69215         0.001954     -0.001112     -0.000368
    -12.06586     -4.17974      2.69215        -0.002273     -0.003985      0.000631
     -7.23952     -4.17974      2.69215        -0.000211     -0.000598      0.000114
     -2.41317     -4.17974      2.69215        -0.002289     -0.004023      0.000224
     -9.65269      0.00000      2.69215        -0.000675     -0.001196      0.000274
     -4.82634     -0.00000      2.69215        -0.002110      0.000962      0.000289
    -12.06586      4.17974      2.69215         0.002018     -0.001075      0.000046
     -7.23952      4.17974      2.69215         0.000260      0.000557     -0.001034
     -0.00000      0.00000      0.00000         0.000418      0.000782      0.037842
    -14.47903      0.00000      5.38430        -0.000026      0.000230      0.000367
     -9.65269     -0.00000      5.38430         0.000836      0.001377      0.001120
     -4.82634      0.00000      5.38430         0.000003      0.000274     -0.000041
     -7.23952     -4.17974      5.38430         0.001718     -0.000598      0.000595
    -12.06586     -4.17974     -0.00000        -0.002604     -0.001409      0.000153
     -7.23952     -4.17974      0.00000         0.001749     -0.000568      0.000210
     -7.23952      4.17974      5.38430         0.000138     -0.001161      0.000166
     -9.65269     -0.00000      0.00000         0.000643      0.001304      0.040160
     -4.82634     -0.00000     -0.00000        -0.002169      0.001912     -0.000515
    -12.06586      4.17974     -0.00000        -0.000131      0.000609     -0.000653
     -7.23952      4.17974      0.00000         0.000135     -0.001185     -0.000270
 -----------------------------------------------------------------------------------
    total drift:                               -0.000081     -0.000154      0.000086
```

## Frequencies at the wave vectors that the supercell holds, in THz

(0.500, 0.500, 0.000): 1.24 1.45 2.07 2.24 2.63 2.74 2.99 3.14 3.39 4.36 4.38 4.98

(−0.167, −0.167, 0.333): 1.39 1.57 1.93 2.04 2.49 2.91 3.12 3.58 3.96 4.11 4.36 4.59

(0.333, 0.333, 0.333): 1.97 1.97 2.35 2.35 2.49 2.68 2.68 2.97 4.19 4.19 4.42 4.58
